# The study of a defect in HSE06 for F1-1: K7Na7Tl7Ag7Hg8O18

Its self-consistent runs, the preliminary ones and those for corrections included. Energies and band edges depend on the program, functional, cutoff and k-points. A gap that is reported also takes in k-points off these meshes. Identical rows are listed once. VASP's pressures are less well converged than its energies
| Program | Functional | Cutoff (eV) | Cell | Å³/atom | k-points | Energy (eV) | Band edges on its mesh (eV) | Pressure (GPa) | Largest force (eV/Å) |
| --- | --- | --- | --- | --- | --- | --- | --- | --- | --- |
| Our DFT code | r2scan+rvv10 | 500 | K7Na7Tl7Ag7Hg8O18 | 18.975 | 7 | −275434.98638 | 8.4085 9.3664 | −0.042 | 0.0379 |
| Our DFT code | r2scan+rvv10 | 500 | K7Na7Tl7Ag7Hg8O18 | 18.965 | 13 | −275434.98831 | 8.4257 9.3311 | 0.002 | 0.0094 |
| Our DFT code | r2scan+rvv10 | 500 | K7Na7Tl7Ag7Hg8O18 | 18.965 | 36 | −275434.98845 | 8.4303 9.3059 | 0.002 | 0.0095 |
| Our DFT code | r2scan+rvv10 | 500 | K7Na7Tl7Ag7Hg8O18 | 18.965 | 23 | −275434.98848 | 8.4295 9.3370 | 0.002 | 0.0095 |
| Our DFT code | r2scan (the frozen core as stored) | 500 | K7Na7Tl7Ag7Hg8O18 | 18.965 | 7 | −275508.85408 | 8.4551 9.4146 | 1.148 | 0.0273 |
| Our DFT code | r2scan (the frozen core as stored) | 500 | K7Na7Tl7Ag7Hg8O18 | 18.965 | 23 | −275508.85400 | 8.4661 9.3890 | 1.149 | 0.0274 |
| Our DFT code | r2scan (the frozen core as stored) | 500 | K7Na7Tl7Ag7Hg8O18 | 18.965 | 23 | −275508.85400 | 8.4661 9.3890 |  |  |
| Our DFT code | hse06 (the frozen core as stored) | 500 | K7Na7Tl7Ag7Hg8O18 | 18.965 | 6 | −275200.06144 | 8.2410 9.4444 |  |  |
| Our DFT code | hse06 (U for its start only, the frozen core as stored) | 500 | K7Na7Tl7Ag7Hg8O18 | 18.965 | 6 | −275200.06144 | 8.2410 9.4444 |  |  |
| Our DFT code | r2scan (the frozen core as stored) | 500 | K7Na7Tl7Ag7Hg8O18 | 18.965 | 14 | −275508.85387 | 8.4642 9.3585 | 1.149 | 0.0274 |
| VASP | r2scan | 420 | K7Na7Tl7Ag7Hg8O18 | 18.965 | 14 | −1134.14971 |  | 0.868 | 0.3585 |
| VASP | r2scan+rvv10 | 420 | K7Na7Tl7Ag7Hg8O18 | 18.965 | 14 | −1119.66069 |  | −0.135 | 0.3912 |
| Our DFT code | r2scan | 500 | K7Na7Tl7Ag7Hg8O18 | 18.965 | 7 | −275508.90404 | 8.4557 9.4147 | 1.151 | 0.0273 |
| Our DFT code | r2scan | 500 | K7Na7Tl7Ag7Hg8O18 | 18.965 | 23 | −275508.90396 | 8.4667 9.3892 | 1.152 | 0.0273 |
| Our DFT code | r2scan | 500 | K7Na7Tl7Ag7Hg8O18 | 18.965 | 14 | −275508.90383 | 8.4647 9.3586 |  |  |

Its other runs
| Program | Run | Functional | Cutoff or basis | Atoms | k-mesh | Charge | Energy (eV) | Levels round the gap (eV) |
| --- | --- | --- | --- | --- | --- | --- | --- | --- |
| VASP | supercell | pbesol | 300 eV | 108 | one point |  | −391.30640 | 1.857 1.944 2.720 2.928 |
| VASP | supercell | pbesol | 300 eV | 107 | one point | +1 | −389.46076 | 1.683 1.794 1.909 2.670 |
| VASP | supercell | pbesol | 300 eV | 107 | one point | +1 | −390.03655 | 1.657 1.804 2.108 2.754 |
| VASP | supercell | pbesol | 300 eV | 107 | one point | +1 | −389.51189 | 1.586 1.800 1.885 2.660 |
| VASP | supercell | pbesol | 300 eV | 107 | one point | +1 | −390.03612 | 1.657 1.812 2.108 2.753 |
| VASP | supercell | pbesol | 300 eV | 107 | one point | +3 | −393.78483 | 1.613 1.644 1.902 2.116 |
| VASP | supercell | pbesol | 300 eV | 107 | one point | +3 | −393.78378 | 1.612 1.644 1.904 2.115 |
| VASP | supercell | pbesol | 300 eV | 107 | one point | -1 | −386.04343 | 1.792 1.867 2.715 2.849 |
| VASP | supercell | pbesol | 300 eV | 107 | one point | -1 | −386.04369 | 1.790 1.863 2.712 2.848 |
| VASP | supercell | pbesol | 300 eV | 107 | one point | -1 | −386.04835 | 1.789 1.868 2.715 2.850 |
| VASP | supercell | pbesol | 300 eV | 107 | one point |  | −387.97890 | 1.803 2.008 2.729 2.897; 1.668 1.823 2.089 2.738 |
| VASP | supercell | pbesol | 300 eV | 107 | one point |  | −387.95378 | 1.804 1.893 2.739 2.876; 1.638 1.834 1.950 2.749 |
| VASP | supercell | pbesol | 300 eV | 107 | one point |  | −387.97837 | 1.802 2.015 2.729 2.898; 1.667 1.821 2.098 2.738 |
| VASP | supercell | pbesol | 300 eV | 107 | one point | +2 | −391.90203 | 1.639 1.841 2.105 2.760; 1.616 1.661 1.900 2.118 |
| VASP | supercell | pbesol | 300 eV | 107 | one point | +2 | −391.90004 | 1.638 1.841 2.105 2.760; 1.615 1.660 1.899 2.118 |
| VASP | supercell | r2scan+rvv10 | 420 eV | 108 | one point |  | −2239.48173 | 2.020 2.108 3.072 3.272 |
| VASP | supercell | r2scan+rvv10 | 420 eV | 107 | one point | +1 | −2220.49514 | 1.805 1.957 2.311 3.112 |
| VASP | supercell | r2scan+rvv10 | 420 eV | 107 | one point | -1 | −2216.26561 | 1.934 2.020 3.073 3.200 |
| VASP | supercell | r2scan+rvv10 | 420 eV | 107 | one point |  | −2218.26826 | 1.953 2.130 3.081 3.234; 1.804 1.994 2.270 3.091 |
| VASP | supercell | pbesol | 300 eV | 108 | one point |  | −391.30470 | 1.856 1.944 2.723 2.927 |
| VASP | supercell | hse06 | 420 eV | 107 | one point | +1 | −437.42786 | 1.587 1.782 2.370 3.288 |
| VASP | supercell | hse06 | 420 eV | 108 | one point |  | −438.15434 | 1.814 1.910 3.218 3.409 |
| VASP | supercell | hse06 | 420 eV | 107 | one point | -1 | −433.24567 | 1.729 1.813 3.232 3.342 |
